# Charges and bonding: CoSn4S2N2O12, polymorph S15

The nominal charges in CoSn4S2N2O12 are Co +2, Sn +4, S +6, N -3 and O -2.

Charges and bonding of CoSn4S2N2O12 in polymorph S15
Structure: S15 (P1), 42 atoms
Spins: collinear, with opposed sublattices, the lowest order found in this cell; U − J: Co 2.4 eV, as calculated in VASP for this composition, chosen within the range tried to match HSE06's moment
Method: Bader basins of the density in r²SCAN+U with rVV10, by critic2

Bader charges (e) and basin volumes (Å³), as each element's mean (± is the change with lighter settings and to HSE06, and at least 0.01)
Co: +1.27 ± 0.01, nominal charge +2, volume 11.3
Sn: +2.56 ± 0.01, nominal charge +4, volume 10.3, sites from +2.40 to +2.60
S: +1.94 ± 0.03, nominal charge +6, volume 14.2, sites from -0.87 to +3.74
N: 0.00 ± 0.01, nominal charge -3, volume 21.2, sites from -0.04 to +0.04
O: -1.28 ± 0.01, nominal charge -2, volume 14.5, sites from -1.32 to -1.17
Nominal charges are assumed with the formula, for every polymorph alike, and need not be this structure's oxidation states

Hirshfeld charges (e), as each element's mean
Co +0.29, Sn +0.63, S +0.29, N +0.01, O -0.28

Least density on the line between neighbours (e/Å³), as a mean, with their mean distance and the ELF there
N–N: 4.82 at 1.10 Å, ELF 0.87
S–O: 1.94 at 1.51 Å, ELF 0.79
Sn–O: 0.66 at 2.07 Å, ELF 0.29
Co–S: 0.62 at 2.21 Å, ELF 0.30
Co–O: 0.56 at 1.99 Å, ELF 0.14
Sn–S: 0.51 at 2.49 Å, ELF 0.47

Range of the smooth density's electrostatic energy at the nuclei, among each element's sites (eV; not core levels: no exchange, correlation or one-centre terms)
Co 0.01, Sn 0.26, S 5.68, N 0.56, O 2.14

Moments of 0.1 μB or more, in spheres (radii Co 0.86 Å; the spin outside is missed, so projected moments can be larger)
Co +2.43, -2.43

Wall time and hardware
r²SCAN+rVV10+U, self-consistent (for the charges), in VASP at 600 eV, 42 atoms of S15 (P1), 7 k-points, 208 bands: 1533 s on 16 CPU cores (AMD EPYC)
r²SCAN+rVV10+U, ELF of converged orbitals (for the charges), in VASP at 600 eV, 42 atoms of S15 (P1), 7 k-points, 208 bands: 15 s on 16 CPU cores (AMD EPYC)
r²SCAN+U, self-consistent (for the charges' error bars), in VASP at 500 eV, 42 atoms of S15 (P1), 4 k-points, 205 bands: 1031 s on 16 CPU cores (Intel(R) Xeon(R) Processor)
HSE06, self-consistent from converged r²SCAN+U orbitals (for the charges' error bars), in VASP at 500 eV, 42 atoms of S15 (P1), 4 k-points, 176 bands: 2744 s on 16 CPU cores (Intel(R) Xeon(R) Processor)
Bader basins in critic2, 42 atoms of S15 (P1), grid 80×108×360: 10.2 s with 16 CPU threads (AMD EPYC)
Hirshfeld charges in critic2, 42 atoms of S15 (P1), grid 80×108×360: 18.4 s with 16 CPU threads (AMD EPYC)
